# A pull to the peak of the stress for F1-1: NaCuAgAuO2

Its self-consistent runs, the preliminary ones and those for corrections included. Energies and band edges depend on the cutoff and k-points, and different programs and functionals share no zero
| Program | Functional | Cutoff (eV) | Cell | Å³/atom | k-points | Energy (eV) | Pressure (GPa) | Largest force (eV/Å) |
| --- | --- | --- | --- | --- | --- | --- | --- | --- |
| Our DFT code | r2scan+rvv10 (spin) | 500 | Na4Ag4Cu4Au4O8 | 13.178 | 12 | −120067.71213 | −0.014 | 0.1457 |
| Our DFT code | r2scan+rvv10 (spin) | 500 | Na4Ag4Cu4Au4O8 | 13.211 | 40 | −120067.70002 | 0.010 | 0.0071 |
| Our DFT code | r2scan+rvv10 (spin) | 500 | Na4Ag4Cu4Au4O8 | 13.211 | 83 | −120067.70832 | 0.021 | 0.0141 |
| Our DFT code | r2scan+rvv10 (spin) | 500 | Na4Ag4Cu4Au4O8 | 13.269 | 68 | −120067.67513 | −0.790 | 0.0015 |
| Our DFT code | r2scan+rvv10 (spin) | 500 | Na4Ag4Cu4Au4O8 | 13.402 | 68 | −120067.65574 | −1.666 | 0.0004 |
| Our DFT code | r2scan+rvv10 (spin) | 500 | Na4Ag4Cu4Au4O8 | 13.402 | 68 | −120067.66685 | −1.299 | 0.0009 |
| Our DFT code | r2scan+rvv10 (spin) | 500 | Na4Ag4Cu4Au4O8 | 13.268 | 68 | −120067.67117 | −0.661 | 0.0007 |
| Our DFT code | r2scan+rvv10 (spin) | 500 | Na4Ag4Cu4Au4O8 | 13.245 | 68 | −120067.67540 | −0.642 | 0.0016 |
| Our DFT code | r2scan+rvv10 (spin) | 500 | Na4Ag4Cu4Au4O8 | 13.250 | 68 | −120067.67539 | −0.672 | 0.0013 |
| Our DFT code | r2scan+rvv10 (spin) | 500 | Na4Ag4Cu4Au4O8 | 13.248 | 68 | −120067.67539 | −0.662 | 0.0021 |
| Our DFT code | r2scan+rvv10 (spin) | 500 | Na4Ag4Cu4Au4O8 | 13.348 | 68 | −120067.38205 | −2.450 | 0.0007 |
| Our DFT code | r2scan+rvv10 (spin) | 500 | Na4Ag4Cu4Au4O8 | 13.369 | 68 | −120067.38545 | −2.691 | 0.0010 |
| Our DFT code | r2scan+rvv10 (spin) | 500 | Na4Ag4Cu4Au4O8 | 13.347 | 68 | −120067.38618 | −2.632 | 0.0011 |
| Our DFT code | r2scan+rvv10 (spin) | 500 | Na4Ag4Cu4Au4O8 | 13.328 | 68 | −120067.38633 | −2.557 | 0.0006 |
| Our DFT code | r2scan+rvv10 (spin) | 500 | Na4Ag4Cu4Au4O8 | 13.412 | 68 | −120066.58558 | −4.374 | 0.0020 |
| Our DFT code | r2scan+rvv10 (spin) | 500 | Na4Ag4Cu4Au4O8 | 13.399 | 68 | −120066.58645 | −4.371 | 0.0040 |
| Our DFT code | r2scan+rvv10 (spin) | 500 | Na4Ag4Cu4Au4O8 | 13.442 | 68 | −120065.47847 | −5.567 | 0.0084 |
| Our DFT code | r2scan+rvv10 (spin) | 500 | Na4Ag4Cu4Au4O8 | 13.430 | 68 | −120065.47891 | −5.512 | 0.0060 |
| Our DFT code | r2scan+rvv10 (spin) | 500 | Na4Ag4Cu4Au4O8 | 13.432 | 68 | −120064.96896 | −6.745 | 0.0088 |
| Our DFT code | r2scan+rvv10 (spin) | 500 | Na4Ag4Cu4Au4O8 | 13.111 | 68 | −120065.18928 | −4.119 | 0.0061 |
| Our DFT code | r2scan+rvv10 (spin) | 500 | Na4Ag4Cu4Au4O8 | 13.110 | 68 | −120065.20830 | −3.831 | 0.0028 |
| Our DFT code | r2scan+rvv10 (spin) | 500 | Na4Ag4Cu4Au4O8 | 13.144 | 68 | −120065.20937 | −4.137 | 0.0078 |
| Our DFT code | r2scan+rvv10 (spin) | 500 | Na4Ag4Cu4Au4O8 | 13.419 | 68 | −120066.06007 | −5.057 | 0.0019 |
| Our DFT code | r2scan+rvv10 (spin) | 500 | Na4Ag4Cu4Au4O8 | 13.435 | 68 | −120064.86697 | −5.828 | 0.0078 |
| Our DFT code | r2scan+rvv10 (spin) | 500 | Na4Ag4Cu4Au4O8 | 13.433 | 68 | −120065.17521 | −5.690 | 0.0076 |
| Our DFT code | r2scan+rvv10 (spin) | 500 | Na4Ag4Cu4Au4O8 | 13.434 | 68 | −120064.56589 | −5.858 | 0.0075 |
| Our DFT code | r2scan+rvv10 (spin) | 500 | Na4Ag4Cu4Au4O8 | 13.325 | 68 | −120065.25129 | −6.013 | 0.0062 |
| Our DFT code | r2scan+rvv10 (spin) | 500 | Na4Ag4Cu4Au4O8 | 12.998 | 68 | −120065.39920 | −3.100 | 0.0059 |
| Our DFT code | r2scan+rvv10 (spin) | 500 | Na4Ag4Cu4Au4O8 | 13.087 | 68 | −120065.41440 | −3.790 | 0.0028 |
| Our DFT code | r2scan+rvv10 (spin) | 500 | Na4Ag4Cu4Au4O8 | 13.102 | 68 | −120065.41474 | −3.892 | 0.0056 |
